# A shear to the peak of the stress for S1: Ga3CoCl6

Its self-consistent runs, the preliminary ones and those for corrections included. Energies and band edges depend on the cutoff and k-points, and different programs and functionals share no zero. A gap that is reported also takes in k-points off these meshes
| Program | Functional | Cutoff (eV) | Cell | Å³/atom | k-points | Energy (eV) | Band edges on its mesh (eV) | Pressure (GPa) | Largest force (eV/Å) |
| --- | --- | --- | --- | --- | --- | --- | --- | --- | --- |
| Our DFT code | r2scan+rvv10 | 500 | Co1Ga3Cl6 | 21.204 | 12 | −23005.64199 | 4.8862 6.9909 | 0.003 | 0.0071 |
| Our DFT code | r2scan+rvv10 | 500 | Co1Ga3Cl6 | 21.204 | 34 | −23005.64203 | 4.9080 6.9688 | 0.003 | 0.0071 |
| Our DFT code | r2scan+rvv10 | 500 | Co1Ga3Cl6 | 21.204 | 50 | −23005.63935 | 4.9105 6.9320 | −0.006 | 0.0016 |
| Our DFT code | r2scan+rvv10 | 500 | Co1Ga3Cl6 | 21.416 | 50 | −23005.63393 | 4.7768 6.7751 | −0.374 | 0.0007 |
| Our DFT code | r2scan+rvv10 | 500 | Co1Ga3Cl6 | 21.416 | 50 | −23005.63479 | 4.7818 6.7791 | −0.378 | 0.0004 |
| Our DFT code | r2scan+rvv10 | 500 | Co1Ga3Cl6 | 21.416 | 50 | −23005.63542 | 4.7838 6.7901 | −0.293 | 0.0007 |
| Our DFT code | r2scan+rvv10 | 500 | Co1Ga3Cl6 | 21.204 | 50 | −23005.63598 | 4.9154 6.9105 | −0.002 | 0.0006 |
| Our DFT code | r2scan+rvv10 | 500 | Co1Ga3Cl6 | 21.204 | 50 | −23005.63762 | 4.9117 6.9359 | −0.005 | 0.0003 |
| Our DFT code | r2scan+rvv10 | 500 | Co1Ga3Cl6 | 21.199 | 50 | −23005.63979 | 4.9121 6.9471 | 0.002 | 0.0015 |
| Our DFT code | r2scan+rvv10 | 500 | Co1Ga3Cl6 | 21.201 | 50 | −23005.63979 | 4.9110 6.9456 | −0.004 | 0.0015 |
| Our DFT code | r2scan+rvv10 | 500 | Co1Ga3Cl6 | 21.200 | 50 | −23005.63979 | 4.9118 6.9466 | 0.000 | 0.0013 |
| Our DFT code | r2scan+rvv10 | 500 | Co1Ga3Cl6 | 21.186 | 50 | −23005.60639 | 4.9411 6.8808 | 0.040 | 0.0005 |
| Our DFT code | r2scan+rvv10 | 500 | Co1Ga3Cl6 | 21.200 | 50 | −23005.60644 | 4.9332 6.8702 | 0.017 | 0.0011 |
| Our DFT code | r2scan+rvv10 | 500 | Co1Ga3Cl6 | 21.207 | 50 | −23005.60645 | 4.9286 6.8651 | 0.006 | 0.0004 |
| Our DFT code | r2scan+rvv10 | 500 | Co1Ga3Cl6 | 21.212 | 50 | −23005.60645 | 4.9257 6.8622 | 0.003 | 0.0020 |
| Our DFT code | r2scan+rvv10 | 500 | Co1Ga3Cl6 | 21.227 | 50 | −23005.50298 | 4.9527 6.7476 | 0.014 | 0.0008 |
| Our DFT code | r2scan+rvv10 | 500 | Co1Ga3Cl6 | 21.239 | 50 | −23005.50292 | 4.9477 6.7387 | 0.002 | 0.0006 |
| Our DFT code | r2scan+rvv10 | 500 | Co1Ga3Cl6 | 21.264 | 50 | −23005.33720 | 4.9692 6.6176 | 0.010 | 0.0009 |
| Our DFT code | r2scan+rvv10 | 500 | Co1Ga3Cl6 | 21.255 | 50 | −23005.33646 | 4.9760 6.6229 | 0.018 | 0.0015 |
| Our DFT code | r2scan+rvv10 | 500 | Co1Ga3Cl6 | 21.272 | 50 | −23005.33642 | 4.9652 6.6126 | −0.006 | 0.0010 |
| Our DFT code | r2scan+rvv10 | 500 | Co1Ga3Cl6 | 21.304 | 50 | −23005.11420 | 4.9813 6.4921 | −0.015 | 0.0016 |
| Our DFT code | r2scan+rvv10 | 500 | Co1Ga3Cl6 | 21.293 | 50 | −23005.11295 | 4.9887 6.4973 | −0.003 | 0.0014 |
| Our DFT code | r2scan+rvv10 | 500 | Co1Ga3Cl6 | 21.311 | 50 | −23004.84272 | 5.0104 6.3910 | 0.005 | 0.0037 |
| Our DFT code | r2scan+rvv10 | 500 | Co1Ga3Cl6 | 21.308 | 50 | −23004.84024 | 5.0124 6.3933 | −0.008 | 0.0055 |
| Our DFT code | r2scan+rvv10 | 500 | Co1Ga3Cl6 | 21.318 | 50 | −23004.53469 | 5.0310 6.3070 | 0.032 | 0.0128 |
| Our DFT code | r2scan+rvv10 | 500 | Co1Ga3Cl6 | 21.341 | 50 | −23004.53698 | 5.0200 6.2840 | 0.000 | 0.0059 |
| Our DFT code | r2scan+rvv10 | 500 | Co1Ga3Cl6 | 21.369 | 50 | −23004.28685 | 5.0775 6.3123 | 0.739 | 0.0110 |
| Our DFT code | r2scan+rvv10 | 500 | Co1Ga3Cl6 | 21.996 | 50 | −23004.39928 | 4.7227 5.9029 | 0.384 | 0.0092 |
| Our DFT code | r2scan+rvv10 | 500 | Co1Ga3Cl6 | 22.555 | 50 | −23004.44663 | 4.4237 5.5824 | 0.172 | 0.0019 |
| Our DFT code | r2scan+rvv10 | 500 | Co1Ga3Cl6 | 22.987 | 50 | −23004.46278 | 4.1969 5.3495 | −0.003 | 0.0080 |
| Our DFT code | r2scan+rvv10 | 500 | Co1Ga3Cl6 | 23.368 | 50 | −23004.47259 | 4.0047 5.1453 | −0.110 | 0.0097 |
| Our DFT code | r2scan+rvv10 | 500 | Co1Ga3Cl6 | 23.677 | 50 | −23004.48244 | 3.8438 4.9683 | −0.190 | 0.0067 |
| Our DFT code | r2scan+rvv10 | 500 | Co1Ga3Cl6 | 23.969 | 50 | −23004.49295 | 3.6903 4.8003 | −0.318 | 0.0045 |
| Our DFT code | r2scan+rvv10 | 500 | Co1Ga3Cl6 | 24.204 | 50 | −23004.50454 | 3.5590 4.6621 | −0.470 | 0.0035 |
| Our DFT code | r2scan+rvv10 | 500 | Co1Ga3Cl6 | 24.348 | 50 | −23004.51641 | 3.4636 4.5793 | −0.626 | 0.0110 |
| Our DFT code | r2scan+rvv10 | 500 | Co1Ga3Cl6 | 24.238 | 50 | −23004.53162 | 3.4840 4.6314 | −0.683 | 0.0037 |
| Our DFT code | r2scan+rvv10 | 500 | Co1Ga3Cl6 | 23.603 | 50 | −23004.55899 | 3.7505 4.9669 | −0.328 | 0.0102 |
| Our DFT code | r2scan+rvv10 | 500 | Co1Ga3Cl6 | 23.086 | 50 | −23004.57389 | 3.9802 5.2685 | 0.137 | 0.0090 |
| Our DFT code | r2scan+rvv10 | 500 | Co1Ga3Cl6 | 23.040 | 50 | −23004.58549 | 3.9867 5.2963 | 0.119 | 0.0027 |
| Our DFT code | r2scan+rvv10 | 500 | Co1Ga3Cl6 | 21.325 | 50 | −23004.69105 | 5.0166 6.3346 | −0.010 | 0.0042 |
| Our DFT code | r2scan+rvv10 | 500 | Co1Ga3Cl6 | 21.356 | 50 | −23004.39206 | 5.0483 6.2958 | 0.551 | 0.0084 |
| Our DFT code | r2scan+rvv10 | 500 | Co1Ga3Cl6 | 21.943 | 50 | −23004.47828 | 4.7337 5.9114 | 0.271 | 0.0052 |
| Our DFT code | r2scan+rvv10 | 500 | Co1Ga3Cl6 | 22.467 | 50 | −23004.51167 | 4.4499 5.5998 | 0.044 | 0.0032 |
| Our DFT code | r2scan+rvv10 | 500 | Co1Ga3Cl6 | 22.653 | 50 | −23004.51491 | 4.3469 5.5065 | −0.049 | 0.0059 |
| Our DFT code | r2scan+rvv10 | 500 | Co1Ga3Cl6 | 22.821 | 50 | −23004.51689 | 4.2544 5.4186 | −0.055 | 0.0101 |
| Our DFT code | r2scan+rvv10 | 500 | Co1Ga3Cl6 | 23.060 | 50 | −23004.51994 | 4.1243 5.2849 | −0.015 | 0.0121 |
| Our DFT code | r2scan+rvv10 | 500 | Co1Ga3Cl6 | 23.293 | 50 | −23004.52782 | 3.9947 5.1484 | −0.048 | 0.0046 |
| Our DFT code | r2scan+rvv10 | 500 | Co1Ga3Cl6 | 23.506 | 50 | −23004.54160 | 3.8680 5.0246 | −0.153 | 0.0023 |
| Our DFT code | r2scan+rvv10 | 500 | Co1Ga3Cl6 | 23.700 | 50 | −23004.55831 | 3.7442 4.9193 | −0.330 | 0.0076 |
| Our DFT code | r2scan+rvv10 | 500 | Co1Ga3Cl6 | 23.829 | 50 | −23004.57373 | 3.6511 4.8614 | −0.524 | 0.0074 |
| Our DFT code | r2scan+rvv10 | 500 | Co1Ga3Cl6 | 23.702 | 50 | −23004.58577 | 3.6990 4.9299 | −0.440 | 0.0054 |
| Our DFT code | r2scan+rvv10 | 500 | Co1Ga3Cl6 | 23.282 | 50 | −23004.60261 | 3.8863 5.1635 | −0.036 | 0.0044 |
| Our DFT code | r2scan+rvv10 | 500 | Co1Ga3Cl6 | 23.027 | 50 | −23004.61222 | 3.9744 5.3383 | 0.131 | 0.0045 |
